# A shear to the peak of the stress for S2: Pd2SCl6

Its self-consistent runs, the preliminary ones and those for corrections included. Energies and band edges depend on the cutoff and k-points, and different programs and functionals share no zero. A gap that is reported also takes in k-points off these meshes
| Program | Functional | Cutoff (eV) | Cell | Å³/atom | k-points | Energy (eV) | Band edges on its mesh (eV) | Pressure (GPa) | Largest force (eV/Å) |
| --- | --- | --- | --- | --- | --- | --- | --- | --- | --- |
| Our DFT code | r2scan+rvv10 | 500 | Pd4S2Cl12 | 24.728 | 14 | −42750.62428 | 3.8570 5.2011 | 0.000 | 0.0007 |
| Our DFT code | r2scan+rvv10 | 500 | Pd4S2Cl12 | 24.728 | 51 | −42750.62453 | 3.8478 5.1985 | 0.000 | 0.0014 |
| Our DFT code | r2scan+rvv10 | 500 | Pd4S2Cl12 | 24.728 | 19 | −42750.62360 | 3.8556 5.1963 | 0.007 | 0.0020 |
| Our DFT code | r2scan+rvv10 | 500 | Pd4S2Cl12 | 24.975 | 19 | −42750.62034 | 3.7411 5.0760 | −0.122 | 0.0020 |
| Our DFT code | r2scan+rvv10 | 500 | Pd4S2Cl12 | 24.975 | 19 | −42750.62066 | 3.7436 5.0900 | −0.111 | 0.0010 |
| Our DFT code | r2scan+rvv10 | 500 | Pd4S2Cl12 | 24.975 | 19 | −42750.62107 | 3.7293 5.0958 | −0.109 | 0.0008 |
| Our DFT code | r2scan+rvv10 | 500 | Pd4S2Cl12 | 24.728 | 19 | −42750.62311 | 3.8489 5.1890 | 0.000 | 0.0009 |
| Our DFT code | r2scan+rvv10 | 500 | Pd4S2Cl12 | 24.728 | 19 | −42750.62250 | 3.8336 5.1945 | −0.015 | 0.0019 |
| Our DFT code | r2scan+rvv10 | 500 | Pd4S2Cl12 | 24.733 | 19 | −42750.62367 | 3.8492 5.1916 | 0.001 | 0.0013 |
| Our DFT code | r2scan+rvv10 | 500 | Pd4S2Cl12 | 24.749 | 19 | −42750.61105 | 3.8295 5.1651 | 0.022 | 0.0011 |
| Our DFT code | r2scan+rvv10 | 500 | Pd4S2Cl12 | 24.800 | 19 | −42750.61115 | 3.8059 5.1441 | −0.002 | 0.0009 |
| Our DFT code | r2scan+rvv10 | 500 | Pd4S2Cl12 | 24.888 | 19 | −42750.57181 | 3.7553 5.0858 | 0.037 | 0.0005 |
| Our DFT code | r2scan+rvv10 | 500 | Pd4S2Cl12 | 24.965 | 19 | −42750.57229 | 3.7212 5.0536 | −0.002 | 0.0009 |
| Our DFT code | r2scan+rvv10 | 500 | Pd4S2Cl12 | 24.970 | 19 | −42750.57234 | 3.7206 5.0516 | −0.000 | 0.0007 |
| Our DFT code | r2scan+rvv10 | 500 | Pd4S2Cl12 | 25.140 | 19 | −42750.51651 | 3.6506 4.9711 | 0.002 | 0.0014 |
| Our DFT code | r2scan+rvv10 | 500 | Pd4S2Cl12 | 25.150 | 19 | −42750.51749 | 3.6538 4.9704 | −0.012 | 0.0016 |
| Our DFT code | r2scan+rvv10 | 500 | Pd4S2Cl12 | 25.137 | 19 | −42750.51789 | 3.6674 4.9760 | −0.015 | 0.0006 |
| Our DFT code | r2scan+rvv10 | 500 | Pd4S2Cl12 | 25.100 | 19 | −42750.51792 | 3.6829 4.9912 | −0.001 | 0.0009 |
| Our DFT code | r2scan+rvv10 | 500 | Pd4S2Cl12 | 25.226 | 19 | −42750.45957 | 3.6240 4.9378 | 0.027 | 0.0014 |
| Our DFT code | r2scan+rvv10 | 500 | Pd4S2Cl12 | 25.358 | 19 | −42750.46079 | 3.5720 4.8796 | −0.025 | 0.0005 |
| Our DFT code | r2scan+rvv10 | 500 | Pd4S2Cl12 | 25.306 | 19 | −42750.46087 | 3.5936 4.9019 | −0.003 | 0.0011 |
| Our DFT code | r2scan+rvv10 | 500 | Pd4S2Cl12 | 25.511 | 19 | −42750.39913 | 3.4837 4.8035 | −0.006 | 0.0012 |
| Our DFT code | r2scan+rvv10 | 500 | Pd4S2Cl12 | 25.532 | 19 | −42750.39865 | 3.4818 4.8018 | 0.004 | 0.0027 |
| Our DFT code | r2scan+rvv10 | 500 | Pd4S2Cl12 | 25.540 | 19 | −42750.39874 | 3.4761 4.7987 | −0.001 | 0.0028 |
| Our DFT code | r2scan+rvv10 | 500 | Pd4S2Cl12 | 25.775 | 19 | −42750.32932 | 3.3597 4.6904 | 0.012 | 0.0006 |
| Our DFT code | r2scan+rvv10 | 500 | Pd4S2Cl12 | 25.831 | 19 | −42750.32854 | 3.3350 4.6825 | 0.018 | 0.0014 |
| Our DFT code | r2scan+rvv10 | 500 | Pd4S2Cl12 | 25.883 | 19 | −42750.32831 | 3.3120 4.6651 | 0.005 | 0.0004 |
| Our DFT code | r2scan+rvv10 | 500 | Pd4S2Cl12 | 25.893 | 19 | −42750.32836 | 3.3080 4.6607 | 0.000 | 0.0007 |
| Our DFT code | r2scan+rvv10 | 500 | Pd4S2Cl12 | 26.248 | 19 | −42750.25506 | 3.1491 4.5281 | 0.031 | 0.0009 |
| Our DFT code | r2scan+rvv10 | 500 | Pd4S2Cl12 | 26.338 | 19 | −42750.25467 | 3.1120 4.5001 | 0.014 | 0.0007 |
| Our DFT code | r2scan+rvv10 | 500 | Pd4S2Cl12 | 26.380 | 19 | −42750.25459 | 3.0939 4.4854 | 0.003 | 0.0002 |
| Our DFT code | r2scan+rvv10 | 500 | Pd4S2Cl12 | 26.390 | 19 | −42750.25467 | 3.0898 4.4812 | −0.001 | 0.0007 |
| Our DFT code | r2scan+rvv10 | 500 | Pd4S2Cl12 | 25.717 | 19 | −42750.36423 | 3.3910 4.7290 | −0.004 | 0.0003 |
| Our DFT code | r2scan+rvv10 | 500 | Pd4S2Cl12 | 25.706 | 19 | −42750.36434 | 3.3956 4.7324 | −0.003 | 0.0021 |
